# Ion migration: SiMo3H22, polymorph S41 (part 1 of 2)

The nominal charges in SiMo3H22 are Si +4, Mo +6 and H -1.

Barriers to a vacancy's hops by the climbing-image nudged elastic band, in a learned interatomic potential that is given the cell's charge. It asks whether any ion moves easily enough to conduct. Only single vacancies are followed. Interstitials, the cost of making a vacancy, its trapping by dopants, grain boundaries and electronic conduction are left out, and the nuclei are classical. In the r²SCAN+rVV10 relaxation this structure had no gap, though a hybrid functional may open one. In a true metal the charges are only nominal, and a real vacancy would be screened. The runs with vacancies failed. No barrier was checked in DFT.

## The cell

The hops below are between the numbered atoms of the cell as the potential relaxed it.

Relaxed again in the learned potential, the cell has 52 atoms, with a = 4.059, b = 4.060 and c = 38.589 Å, α = 92.7°, β = 92.5° and γ = 90.0°. Its volume is 12.205 Å³ per atom, 2.8% less than in r²SCAN+rVV10. This is the smallest cell with its shortest edges, and all directions below refer to it.

| Atom | Element | x | y | z |
| --- | --- | --- | --- | --- |
| 1 | H | 0.8817 | 0.5992 | 0.0012 |
| 2 | H | 0.3820 | 0.0993 | 0.0012 |
| 3 | H | 0.3593 | 0.5750 | 0.9463 |
| 4 | H | 0.9241 | 0.6425 | 0.0989 |
| 5 | H | 0.3409 | 0.0559 | 0.9036 |
| 6 | H | 0.9045 | 0.1236 | 0.0562 |
| 7 | H | 0.4213 | 0.1422 | 0.0989 |
| 8 | H | 0.8418 | 0.5563 | 0.9036 |
| 9 | H | 0.1878 | 0.4822 | 0.6792 |
| 10 | H | 0.5019 | 0.8841 | 0.4608 |
| 11 | H | 0.6851 | 0.0701 | 0.5452 |
| 12 | H | 0.9807 | 0.4615 | 0.4123 |
| 13 | H | 0.0365 | 0.5331 | 0.4991 |
| 14 | H | 0.1690 | 0.6087 | 0.6660 |
| 15 | H | 0.6332 | 0.9976 | 0.4557 |
| 16 | H | 0.1680 | 0.4148 | 0.5041 |
| 17 | H | 0.1181 | 0.3627 | 0.4198 |
| 18 | H | 0.5660 | 0.9308 | 0.5436 |
| 19 | H | 0.5875 | 0.9152 | 0.3679 |
| 20 | H | 0.2080 | 0.4629 | 0.5904 |
| 21 | H | 0.2953 | 0.6305 | 0.7536 |
| 22 | H | 0.0697 | 0.3011 | 0.3360 |
| 23 | H | 0.7039 | 0.1123 | 0.6354 |
| 24 | H | 0.8956 | 0.2669 | 0.2399 |
| 25 | H | 0.4202 | 0.7653 | 0.2943 |
| 26 | H | 0.6968 | 0.1184 | 0.7218 |
| 27 | H | 0.2668 | 0.4678 | 0.8475 |
| 28 | H | 0.9294 | 0.3713 | 0.3258 |
| 29 | H | 0.6289 | 0.9737 | 0.6245 |
| 30 | H | 0.8860 | 0.1734 | 0.1495 |
| 31 | H | 0.2214 | 0.4954 | 0.7630 |
| 32 | H | 0.5118 | 0.7095 | 0.1975 |
| 33 | H | 0.7425 | 0.1421 | 0.8017 |
| 34 | H | 0.0357 | 0.2178 | 0.2516 |
| 35 | H | 0.3788 | 0.6082 | 0.8445 |
| 36 | H | 0.5516 | 0.8214 | 0.2831 |
| 37 | H | 0.7171 | 0.9843 | 0.7083 |
| 38 | H | 0.0191 | 0.1638 | 0.1634 |
| 39 | H | 0.0997 | 0.5960 | 0.5839 |
| 40 | H | 0.3979 | 0.6871 | 0.2118 |
| 41 | H | 0.8399 | 0.0053 | 0.7938 |
| 42 | H | 0.4602 | 0.8317 | 0.3777 |
| 43 | H | 0.8279 | 0.0415 | 0.8702 |
| 44 | H | 0.4370 | 0.6571 | 0.1323 |
| 45 | Si | 0.4193 | 0.6404 | 0.0939 |
| 46 | Si | 0.8437 | 0.0581 | 0.9086 |
| 47 | Mo | 0.3809 | 0.5983 | 0.9989 |
| 48 | Mo | 0.8603 | 0.5760 | 0.9487 |
| 49 | Mo | 0.4036 | 0.1225 | 0.0538 |
| 50 | Mo | 0.3603 | 0.0761 | 0.9487 |
| 51 | Mo | 0.9035 | 0.6225 | 0.0537 |
| 52 | Mo | 0.8829 | 0.1003 | 0.0035 |

## Hops of an H vacancy

Taking out one H ion leaves a cell of charge +1, by the nominal charges, and that was given to the potential. The box was 3×2×1 cells, with 312 sites and a width of 8.1 Å. All energies are differences at one charge. In P1 the cell's 44 H sites are of 44 kinds, with 1820 distinct hops of up to 6.5 Å. The shortest, and any others needed to join the sites, were calculated, 62 in all. A longer hop, or a way through another element's sites, can be easier, so the barriers below are upper bounds in that respect.

For each hop both ends were relaxed, and a band of seven images between them was relaxed with its highest image climbing to the saddle, until no nudged force was over 0.03 eV/Å. Each band follows, with the moving ion's fractional coordinates. Energies are measured from the lowest point of all the bands, which is the vacancy's lowest form and can lie between two sites. A band can settle on a ridge or fail to converge, so those that failed, and those within 0.25 eV of the highest crossing, were tried twice more from other starts. The lowest is kept.

In hops 2, 10, 11, 12, 13, 14, 15, 16 and 17 the ends merged: once they were relaxed, no atom differed by 0.5 Å between them. There is then no real hop, since the two sites share one split vacancy, and such a pair counts as joined.

Hop 1 takes the ion from the site of atom 14 in cell [0 0 0] to that of atom 9. At the highest image its neighbours are H at 2.88, H at 3.01, H at 3.01, H at 3.06, H at 3.08, H at 3.12 Å. The tries that converged had saddles at 1.853 and 1.848 eV.

| Path (Å) | x | y | z | Energy (eV) |
| --- | --- | --- | --- | --- |
| 0.00 | 0.168 | 0.600 | 0.667 | 1.848 |
| 0.17 | 0.177 | 0.597 | 0.670 | 1.843 |
| 0.34 | 0.190 | 0.602 | 0.674 | 1.842 |
| 0.49 | 0.202 | 0.610 | 0.677 | 1.844 |
| 0.64 | 0.209 | 0.602 | 0.680 | 1.846 |
| 0.78 | 0.209 | 0.576 | 0.681 | 1.845 |
| 0.93 | 0.202 | 0.549 | 0.679 | 1.844 |
| 1.09 | 0.192 | 0.520 | 0.676 | 1.843 |
| 1.25 | 0.187 | 0.500 | 0.676 | 1.848 |

Hop 3 takes the ion from the site of atom 29 in cell [0 −1 0] to that of atom 23. At the highest image its neighbours are H at 2.94, H at 2.95, H at 2.96, H at 3.02, H at 3.03, H at 3.09 Å. The tries that converged had saddles at 1.846 and 1.848 eV.

| Path (Å) | x | y | z | Energy (eV) |
| --- | --- | --- | --- | --- |
| 0.00 | 0.638 | -0.021 | 0.626 | 1.846 |
| 0.12 | 0.650 | -0.012 | 0.627 | 1.842 |
| 0.24 | 0.671 | -0.002 | 0.628 | 1.841 |
| 0.35 | 0.690 | 0.009 | 0.629 | 1.840 |
| 0.47 | 0.705 | 0.022 | 0.631 | 1.840 |
| 0.57 | 0.712 | 0.038 | 0.632 | 1.840 |
| 0.68 | 0.705 | 0.054 | 0.632 | 1.840 |
| 0.78 | 0.691 | 0.070 | 0.632 | 1.840 |
| 0.89 | 0.685 | 0.084 | 0.632 | 1.843 |

Hop 4 takes the ion from the site of atom 15 in cell [0 0 0] to that of atom 10. At the highest image its neighbours are H at 2.94, H at 2.96, H at 3.01, H at 3.08, H at 3.08, H at 3.11 Å. The tries that converged had saddles at 1.846 and 1.846 eV.

| Path (Å) | x | y | z | Energy (eV) |
| --- | --- | --- | --- | --- |
| 0.00 | 0.626 | 0.982 | 0.458 | 1.846 |
| 0.12 | 0.613 | 0.968 | 0.458 | 1.842 |
| 0.24 | 0.598 | 0.948 | 0.457 | 1.841 |
| 0.34 | 0.584 | 0.929 | 0.457 | 1.840 |
| 0.45 | 0.569 | 0.912 | 0.457 | 1.840 |
| 0.55 | 0.555 | 0.902 | 0.457 | 1.841 |
| 0.65 | 0.541 | 0.899 | 0.458 | 1.841 |
| 0.75 | 0.529 | 0.901 | 0.460 | 1.842 |
| 0.85 | 0.520 | 0.898 | 0.460 | 1.846 |

Hop 5 takes the ion from the site of atom 28 in cell [−1 0 0] to that of atom 22. At the highest image its neighbours are H at 2.88, H at 2.91, H at 2.98, H at 3.02, H at 3.04, H at 3.06 Å. The tries that converged had saddles at 1.855 and 1.852 eV.

| Path (Å) | x | y | z | Energy (eV) |
| --- | --- | --- | --- | --- |
| 0.00 | -0.039 | 0.351 | 0.328 | 1.845 |
| 0.17 | -0.029 | 0.361 | 0.330 | 1.841 |
| 0.33 | -0.028 | 0.392 | 0.333 | 1.841 |
| 0.48 | -0.021 | 0.415 | 0.335 | 1.843 |
| 0.63 | -0.002 | 0.409 | 0.336 | 1.844 |
| 0.79 | 0.018 | 0.385 | 0.336 | 1.844 |
| 0.95 | 0.032 | 0.351 | 0.335 | 1.843 |
| 1.13 | 0.053 | 0.320 | 0.334 | 1.845 |
| 1.31 | 0.067 | 0.304 | 0.335 | 1.852 |

Hop 6 takes the ion from the site of atom 18 in cell [0 −1 0] to that of atom 11. At the highest image its neighbours are H at 2.92, H at 2.98, H at 3.02, H at 3.02, H at 3.03, H at 3.12 Å. The tries that converged had saddles at 1.848 and 1.848 eV.

| Path (Å) | x | y | z | Energy (eV) |
| --- | --- | --- | --- | --- |
| 0.00 | 0.570 | -0.052 | 0.543 | 1.848 |
| 0.19 | 0.595 | -0.052 | 0.545 | 1.841 |
| 0.38 | 0.627 | -0.064 | 0.548 | 1.840 |
| 0.56 | 0.655 | -0.080 | 0.551 | 1.843 |
| 0.73 | 0.683 | -0.068 | 0.552 | 1.843 |
| 0.90 | 0.696 | -0.039 | 0.552 | 1.842 |
| 1.08 | 0.683 | -0.010 | 0.549 | 1.840 |
| 1.27 | 0.670 | 0.022 | 0.546 | 1.840 |
| 1.45 | 0.667 | 0.047 | 0.545 | 1.846 |

Hop 7 takes the ion from the site of atom 16 in cell [0 0 0] to that of atom 13. At the highest image its neighbours are H at 2.94, H at 2.98, H at 2.98, H at 3.05, H at 3.06, H at 3.07 Å. The tries that converged had saddles at 1.845 and 1.845 eV.

| Path (Å) | x | y | z | Energy (eV) |
| --- | --- | --- | --- | --- |
| 0.00 | 0.156 | 0.426 | 0.503 | 1.845 |
| 0.16 | 0.128 | 0.438 | 0.503 | 1.840 |
| 0.32 | 0.092 | 0.450 | 0.504 | 1.839 |
| 0.48 | 0.056 | 0.461 | 0.504 | 1.839 |
| 0.64 | 0.021 | 0.472 | 0.505 | 1.841 |
| 0.79 | 0.007 | 0.489 | 0.504 | 1.841 |
| 0.93 | 0.016 | 0.502 | 0.502 | 1.841 |
| 1.06 | 0.037 | 0.509 | 0.501 | 1.841 |
| 1.18 | 0.044 | 0.517 | 0.500 | 1.845 |

Hop 8 takes the ion from the site of atom 39 in cell [0 0 0] to that of atom 20. At the highest image its neighbours are H at 2.93, H at 2.93, H at 2.98, H at 2.99, H at 3.06, H at 3.08 Å. The tries that converged had saddles at 1.848 and 1.846 eV.

| Path (Å) | x | y | z | Energy (eV) |
| --- | --- | --- | --- | --- |
| 0.00 | 0.102 | 0.572 | 0.585 | 1.846 |
| 0.12 | 0.105 | 0.558 | 0.585 | 1.842 |
| 0.23 | 0.103 | 0.535 | 0.585 | 1.841 |
| 0.34 | 0.104 | 0.514 | 0.585 | 1.840 |
| 0.45 | 0.112 | 0.496 | 0.585 | 1.840 |
| 0.56 | 0.130 | 0.486 | 0.586 | 1.840 |
| 0.68 | 0.152 | 0.484 | 0.587 | 1.840 |
| 0.79 | 0.175 | 0.482 | 0.588 | 1.841 |
| 0.91 | 0.191 | 0.477 | 0.589 | 1.845 |

Hop 9 takes the ion from the site of atom 17 in cell [1 0 0] to that of atom 12. At the highest image its neighbours are H at 2.90, H at 2.92, H at 3.00, H at 3.01, H at 3.02, H at 3.05 Å. The tries that converged had saddles at 1.851 and 1.852 eV.

| Path (Å) | x | y | z | Energy (eV) |
| --- | --- | --- | --- | --- |
| 0.00 | 1.104 | 0.372 | 0.418 | 1.851 |
| 0.11 | 1.095 | 0.375 | 0.418 | 1.846 |
| 0.22 | 1.077 | 0.371 | 0.418 | 1.844 |
| 0.32 | 1.059 | 0.370 | 0.418 | 1.844 |
| 0.43 | 1.043 | 0.376 | 0.417 | 1.843 |
| 0.53 | 1.029 | 0.390 | 0.416 | 1.843 |
| 0.64 | 1.018 | 0.409 | 0.416 | 1.843 |
| 0.75 | 1.006 | 0.429 | 0.415 | 1.844 |
| 0.87 | 0.995 | 0.442 | 0.414 | 1.848 |

Hop 18 takes the ion from the site of atom 44 in cell [1 0 0] to that of atom 4. At the highest image its neighbours are Si at 1.53, H at 2.53, H at 2.53, Mo at 2.56, H at 2.66, H at 2.75 Å. The tries that converged had saddles at 0.696, 0.693 and 0.694 eV.

| Path (Å) | x | y | z | Energy (eV) |
| --- | --- | --- | --- | --- |
| 0.00 | 1.426 | 0.656 | 0.132 | 0.154 |
| 0.49 | 1.415 | 0.657 | 0.132 | 0.140 |
| 0.96 | 1.331 | 0.656 | 0.128 | 0.245 |
| 1.41 | 1.245 | 0.654 | 0.122 | 0.502 |
| 1.85 | 1.171 | 0.650 | 0.115 | 0.693 |
| 2.31 | 1.097 | 0.647 | 0.106 | 0.445 |
| 2.77 | 1.009 | 0.644 | 0.100 | 0.202 |
| 3.23 | 0.903 | 0.644 | 0.100 | 0.084 |
| 3.70 | 0.839 | 0.644 | 0.099 | 0.037 |

Hop 19 takes the ion from the site of atom 43 in cell [−1 0 0] to that of atom 5. At the highest image its neighbours are Si at 1.53, H at 2.52, H at 2.53, H at 2.54, Mo at 2.55, H at 2.74 Å. The tries that converged had saddles at 0.696, 0.699 and 0.697 eV.

| Path (Å) | x | y | z | Energy (eV) |
| --- | --- | --- | --- | --- |
| 0.00 | -0.155 | 0.042 | 0.871 | 0.149 |
| 0.45 | -0.138 | 0.042 | 0.871 | 0.143 |
| 0.89 | -0.060 | 0.044 | 0.875 | 0.263 |
| 1.32 | 0.021 | 0.046 | 0.881 | 0.515 |
| 1.75 | 0.092 | 0.049 | 0.888 | 0.696 |
| 2.25 | 0.172 | 0.053 | 0.897 | 0.421 |
| 2.74 | 0.270 | 0.055 | 0.902 | 0.195 |
| 3.22 | 0.382 | 0.055 | 0.903 | 0.065 |
| 3.70 | 0.424 | 0.056 | 0.903 | 0.048 |

Hop 20 takes the ion from the site of atom 44 in cell [0 −1 0] to that of atom 7. At the highest image its neighbours are Si at 1.53, H at 2.53, Mo at 2.53, H at 2.54, H at 2.55, H at 2.78 Å. The tries that converged had saddles at 0.735, 0.734 and 0.733 eV.

| Path (Å) | x | y | z | Energy (eV) |
| --- | --- | --- | --- | --- |
| 0.00 | 0.437 | -0.331 | 0.132 | 0.153 |
| 0.49 | 0.437 | -0.321 | 0.132 | 0.139 |
| 0.97 | 0.435 | -0.232 | 0.128 | 0.240 |
| 1.44 | 0.432 | -0.144 | 0.122 | 0.511 |
| 1.89 | 0.428 | -0.074 | 0.115 | 0.733 |
| 2.36 | 0.425 | -0.009 | 0.106 | 0.458 |
| 2.82 | 0.422 | 0.070 | 0.101 | 0.206 |
| 3.27 | 0.422 | 0.168 | 0.100 | 0.064 |
| 3.72 | 0.422 | 0.211 | 0.100 | 0.037 |

Hop 21 takes the ion from the site of atom 43 in cell [0 1 0] to that of atom 8. At the highest image its neighbours are Si at 1.53, Mo at 2.51, H at 2.54, H at 2.55, H at 2.63, H at 2.67 Å. The tries that converged had saddles at 0.742, 0.741 and 0.741 eV.

| Path (Å) | x | y | z | Energy (eV) |
| --- | --- | --- | --- | --- |
| 0.00 | 0.829 | 1.030 | 0.870 | 0.155 |
| 0.48 | 0.828 | 1.018 | 0.871 | 0.142 |
| 0.94 | 0.829 | 0.929 | 0.874 | 0.248 |
| 1.40 | 0.831 | 0.842 | 0.880 | 0.522 |
| 1.86 | 0.834 | 0.771 | 0.888 | 0.741 |
| 2.30 | 0.838 | 0.711 | 0.896 | 0.487 |
| 2.74 | 0.840 | 0.639 | 0.902 | 0.232 |
| 3.18 | 0.840 | 0.541 | 0.903 | 0.090 |
| 3.62 | 0.841 | 0.488 | 0.903 | 0.048 |

Hop 22 takes the ion from the site of atom 43 in cell [0 0 0] to that of atom 8. At the highest image its neighbours are Si at 1.53, Mo at 2.51, H at 2.53, H at 2.54, H at 2.55, H at 2.83 Å. The tries that converged had saddles at 0.738, 0.740 and 0.735 eV.

| Path (Å) | x | y | z | Energy (eV) |
| --- | --- | --- | --- | --- |
| 0.00 | 0.828 | 0.056 | 0.870 | 0.153 |
| 0.51 | 0.828 | 0.058 | 0.871 | 0.137 |
| 0.99 | 0.828 | 0.148 | 0.874 | 0.227 |
| 1.48 | 0.831 | 0.246 | 0.880 | 0.501 |
| 1.96 | 0.834 | 0.328 | 0.888 | 0.735 |
| 2.41 | 0.837 | 0.397 | 0.896 | 0.473 |
| 2.86 | 0.840 | 0.477 | 0.902 | 0.222 |
| 3.32 | 0.840 | 0.579 | 0.903 | 0.075 |
| 3.78 | 0.841 | 0.626 | 0.903 | 0.045 |

Hop 23 takes the ion from the site of atom 44 in cell [0 0 0] to that of atom 7. At the highest image its neighbours are Si at 1.53, H at 2.47, Mo at 2.53, H at 2.54, H at 2.55, H at 2.74 Å. The tries that converged had saddles at 0.737, 0.737 and 0.735 eV.

| Path (Å) | x | y | z | Energy (eV) |
| --- | --- | --- | --- | --- |
| 0.00 | 0.436 | 0.641 | 0.132 | 0.151 |
| 0.45 | 0.434 | 0.621 | 0.131 | 0.145 |
| 0.90 | 0.432 | 0.532 | 0.128 | 0.266 |
| 1.33 | 0.429 | 0.445 | 0.122 | 0.532 |
| 1.76 | 0.426 | 0.373 | 0.115 | 0.735 |
| 2.20 | 0.422 | 0.306 | 0.107 | 0.488 |
| 2.64 | 0.420 | 0.229 | 0.101 | 0.227 |
| 3.08 | 0.419 | 0.131 | 0.100 | 0.085 |
| 3.53 | 0.420 | 0.074 | 0.100 | 0.038 |

Hop 24 takes the ion from the site of atom 43 in cell [0 0 0] to that of atom 5. At the highest image its neighbours are Si at 1.53, H at 2.53, H at 2.53, Mo at 2.56, H at 2.59, H at 2.67 Å. The tries that converged had saddles at 0.701, 0.700 and 0.698 eV.

| Path (Å) | x | y | z | Energy (eV) |
| --- | --- | --- | --- | --- |
| 0.00 | 0.813 | 0.041 | 0.870 | 0.151 |
| 0.47 | 0.806 | 0.042 | 0.871 | 0.140 |
| 0.93 | 0.726 | 0.044 | 0.875 | 0.246 |
| 1.38 | 0.646 | 0.046 | 0.881 | 0.501 |
| 1.82 | 0.579 | 0.049 | 0.888 | 0.698 |
| 2.27 | 0.512 | 0.053 | 0.896 | 0.462 |
| 2.73 | 0.430 | 0.055 | 0.902 | 0.216 |
| 3.21 | 0.321 | 0.055 | 0.903 | 0.093 |
| 3.69 | 0.260 | 0.056 | 0.903 | 0.049 |

Hop 25 takes the ion from the site of atom 44 in cell [0 0 0] to that of atom 4. At the highest image its neighbours are Si at 1.53, H at 2.53, H at 2.53, H at 2.53, Mo at 2.55, H at 2.59 Å. The tries that converged had saddles at 0.693, 0.695 and 0.693 eV.

| Path (Å) | x | y | z | Energy (eV) |
| --- | --- | --- | --- | --- |
| 0.00 | 0.452 | 0.657 | 0.132 | 0.150 |
| 0.46 | 0.467 | 0.657 | 0.131 | 0.143 |
| 0.90 | 0.542 | 0.655 | 0.127 | 0.257 |
| 1.33 | 0.619 | 0.653 | 0.122 | 0.507 |
| 1.77 | 0.685 | 0.650 | 0.114 | 0.693 |
| 2.23 | 0.752 | 0.646 | 0.106 | 0.447 |
| 2.69 | 0.836 | 0.644 | 0.100 | 0.206 |
| 3.16 | 0.944 | 0.643 | 0.100 | 0.081 |
| 3.63 | 1.006 | 0.643 | 0.099 | 0.038 |

Hop 26 takes the ion from the site of atom 44 in cell [0 0 0] to that of atom 32. At the highest image its neighbours are H at 1.35, Si at 1.54, H at 2.46, H at 2.47, H at 2.47, H at 2.48 Å. The tries that converged had saddles at 1.964 and 1.966 eV.

| Path (Å) | x | y | z | Energy (eV) |
| --- | --- | --- | --- | --- |
| 0.00 | 0.438 | 0.658 | 0.133 | 1.832 |
| 0.80 | 0.437 | 0.658 | 0.133 | 1.842 |
| 1.60 | 0.436 | 0.659 | 0.135 | 1.964 |
| 2.24 | 0.439 | 0.663 | 0.143 | 0.287 |
| 2.88 | 0.418 | 0.673 | 0.150 | 0.059 |
| 3.53 | 0.445 | 0.685 | 0.161 | 0.039 |
| 4.18 | 0.477 | 0.698 | 0.173 | 0.029 |
| 4.84 | 0.505 | 0.716 | 0.185 | 0.023 |
| 5.49 | 0.517 | 0.718 | 0.197 | 0.036 |

Hop 27 takes the ion from the site of atom 7 in cell [1 0 0] to that of atom 6. At the highest image its neighbours are Si at 1.76, Mo at 1.80, H at 2.08, Mo at 2.27, H at 2.32, H at 2.77 Å. The tries that converged had saddles at 0.537 and 0.538 eV.

| Path (Å) | x | y | z | Energy (eV) |
| --- | --- | --- | --- | --- |
| 0.00 | 1.406 | 0.145 | 0.099 | 0.168 |
| 0.50 | 1.368 | 0.185 | 0.098 | 0.181 |
| 0.99 | 1.278 | 0.238 | 0.095 | 0.376 |
| 1.47 | 1.197 | 0.294 | 0.090 | 0.537 |
| 1.96 | 1.123 | 0.313 | 0.083 | 0.495 |
| 2.46 | 1.041 | 0.235 | 0.079 | 0.475 |
| 2.96 | 0.966 | 0.162 | 0.072 | 0.295 |
| 3.47 | 0.908 | 0.128 | 0.062 | 0.165 |
| 3.97 | 0.904 | 0.123 | 0.056 | 0.152 |

Hop 28 takes the ion from the site of atom 8 in cell [−1 0 0] to that of atom 3. At the highest image its neighbours are Si at 1.77, Mo at 1.82, H at 2.05, Mo at 2.21, H at 2.34, H at 2.78 Å. The tries that converged had saddles at 0.529 and 0.536 eV.

| Path (Å) | x | y | z | Energy (eV) |
| --- | --- | --- | --- | --- |
| 0.00 | -0.145 | 0.558 | 0.904 | 0.173 |
| 0.71 | -0.141 | 0.563 | 0.904 | 0.149 |
| 1.41 | -0.050 | 0.479 | 0.906 | 0.286 |
| 2.10 | 0.071 | 0.397 | 0.913 | 0.529 |
| 2.78 | 0.138 | 0.392 | 0.919 | 0.489 |
| 3.44 | 0.244 | 0.494 | 0.926 | 0.414 |
| 4.09 | 0.339 | 0.563 | 0.937 | 0.185 |
| 4.74 | 0.358 | 0.575 | 0.946 | 0.134 |
| 5.38 | 0.361 | 0.575 | 0.946 | 0.154 |

Hop 29 takes the ion from the site of atom 5 in cell [0 1 0] to that of atom 3. At the highest image its neighbours are Si at 1.77, Mo at 1.81, H at 2.06, Mo at 2.25, H at 2.33, Si at 2.80 Å.

| Path (Å) | x | y | z | Energy (eV) |
| --- | --- | --- | --- | --- |
| 0.00 | 0.344 | 1.045 | 0.904 | 0.168 |
| 0.69 | 0.273 | 0.956 | 0.906 | 0.275 |
| 1.38 | 0.195 | 0.839 | 0.913 | 0.538 |
| 1.82 | 0.171 | 0.776 | 0.920 | 0.495 |
| 2.25 | 0.238 | 0.705 | 0.923 | 0.481 |
| 2.70 | 0.305 | 0.642 | 0.928 | 0.344 |
| 3.17 | 0.350 | 0.582 | 0.937 | 0.186 |
| 3.65 | 0.359 | 0.578 | 0.947 | 0.140 |
| 4.14 | 0.360 | 0.575 | 0.946 | 0.151 |

Hop 30 takes the ion from the site of atom 8 in cell [0 0 0] to that of atom 3. At the highest image its neighbours are Si at 1.77, Mo at 1.81, H at 2.07, Mo at 2.25, H at 2.33, Si at 2.81 Å. The tries that converged had saddles at 0.532 and 0.535 eV.

| Path (Å) | x | y | z | Energy (eV) |
| --- | --- | --- | --- | --- |
| 0.00 | 0.828 | 0.559 | 0.904 | 0.172 |
| 0.67 | 0.831 | 0.544 | 0.904 | 0.152 |
| 1.36 | 0.735 | 0.630 | 0.906 | 0.276 |
| 2.05 | 0.619 | 0.715 | 0.913 | 0.532 |
| 2.61 | 0.544 | 0.736 | 0.920 | 0.496 |
| 3.18 | 0.461 | 0.648 | 0.925 | 0.438 |
| 3.76 | 0.380 | 0.583 | 0.934 | 0.218 |
| 4.35 | 0.359 | 0.575 | 0.946 | 0.135 |
| 4.94 | 0.359 | 0.575 | 0.946 | 0.152 |

Hop 31 takes the ion from the site of atom 6 in cell [0 1 0] to that of atom 4. At the highest image its neighbours are Mo at 1.87, Si at 1.89, Mo at 1.92, H at 1.92, H at 2.46, H at 2.80 Å. The tries that converged had saddles at 0.539, 0.487 and 0.536 eV.

| Path (Å) | x | y | z | Energy (eV) |
| --- | --- | --- | --- | --- |
| 0.00 | 0.905 | 1.125 | 0.056 | 0.150 |
| 0.48 | 0.904 | 1.125 | 0.057 | 0.136 |
| 0.98 | 0.902 | 1.120 | 0.062 | 0.160 |
| 1.46 | 0.878 | 1.075 | 0.073 | 0.288 |
| 1.95 | 0.814 | 1.004 | 0.079 | 0.463 |
| 2.46 | 0.740 | 0.922 | 0.083 | 0.487 |
| 3.20 | 0.819 | 0.806 | 0.094 | 0.435 |
| 3.95 | 0.905 | 0.669 | 0.098 | 0.151 |
| 4.69 | 0.924 | 0.655 | 0.099 | 0.167 |

Hop 32 takes the ion from the site of atom 5 in cell [0 0 0] to that of atom 3. At the highest image its neighbours are Si at 1.78, Mo at 1.80, H at 2.07, Mo at 2.27, H at 2.33, Si at 2.79 Å.

| Path (Å) | x | y | z | Energy (eV) |
| --- | --- | --- | --- | --- |
| 0.00 | 0.342 | 0.069 | 0.904 | 0.168 |
| 0.51 | 0.374 | 0.097 | 0.904 | 0.170 |
| 1.01 | 0.431 | 0.194 | 0.907 | 0.362 |
| 1.52 | 0.492 | 0.282 | 0.913 | 0.537 |
| 2.00 | 0.513 | 0.364 | 0.920 | 0.494 |
| 2.49 | 0.440 | 0.446 | 0.924 | 0.455 |
| 2.99 | 0.377 | 0.523 | 0.931 | 0.266 |
| 3.50 | 0.359 | 0.570 | 0.942 | 0.154 |
| 4.01 | 0.359 | 0.576 | 0.946 | 0.151 |

Hop 33 takes the ion from the site of atom 6 in cell [0 0 0] to that of atom 4. At the highest image its neighbours are Si at 1.77, Mo at 1.80, H at 2.07, Mo at 2.26, H at 2.33, H at 2.70 Å.

| Path (Å) | x | y | z | Energy (eV) |
| --- | --- | --- | --- | --- |
| 0.00 | 0.904 | 0.123 | 0.056 | 0.149 |
| 0.47 | 0.909 | 0.131 | 0.063 | 0.170 |
| 0.93 | 0.941 | 0.186 | 0.072 | 0.295 |
| 1.39 | 1.007 | 0.257 | 0.079 | 0.465 |
| 1.86 | 1.077 | 0.337 | 0.083 | 0.499 |
| 2.33 | 1.068 | 0.419 | 0.090 | 0.542 |
| 2.79 | 1.015 | 0.500 | 0.095 | 0.385 |
| 3.27 | 0.964 | 0.591 | 0.098 | 0.186 |
| 3.76 | 0.927 | 0.632 | 0.099 | 0.173 |

Hop 34 takes the ion from the site of atom 7 in cell [0 0 0] to that of atom 6. At the highest image its neighbours are Si at 1.76, Mo at 1.80, H at 2.09, Mo at 2.29, H at 2.32, H at 2.62 Å. The tries that converged had saddles at 0.538, 0.535 and 0.531 eV.

| Path (Å) | x | y | z | Energy (eV) |
| --- | --- | --- | --- | --- |
| 0.00 | 0.436 | 0.142 | 0.099 | 0.166 |
| 0.53 | 0.460 | 0.107 | 0.099 | 0.166 |
| 1.05 | 0.552 | 0.047 | 0.096 | 0.348 |
| 1.55 | 0.635 | -0.015 | 0.090 | 0.531 |
| 2.09 | 0.706 | -0.039 | 0.083 | 0.488 |
| 2.66 | 0.793 | 0.044 | 0.078 | 0.453 |
| 3.22 | 0.872 | 0.111 | 0.070 | 0.241 |
| 3.78 | 0.902 | 0.123 | 0.057 | 0.139 |
| 4.35 | 0.905 | 0.124 | 0.056 | 0.153 |

Hop 35 takes the ion from the site of atom 30 in cell [0 0 0] to that of atom 7. At the highest image its neighbours are Mo at 1.74, Si at 2.04, Si at 2.04, H at 2.14, H at 2.41, H at 2.41 Å. The tries that converged had saddles at 1.947 and 1.947 eV.

| Path (Å) | x | y | z | Energy (eV) |
| --- | --- | --- | --- | --- |
| 0.00 | 0.893 | 0.186 | 0.149 | 0.154 |
| 1.34 | 0.746 | 0.172 | 0.150 | 0.168 |
| 2.68 | 0.607 | 0.161 | 0.136 | 0.470 |
| 4.01 | 0.483 | 0.151 | 0.112 | 0.410 |
| 5.33 | 0.385 | 0.110 | 0.100 | 0.000 |
| 6.66 | 0.407 | 0.144 | 0.100 | 1.947 |
| 7.30 | 0.419 | 0.144 | 0.099 | 1.872 |
| 7.93 | 0.423 | 0.144 | 0.099 | 1.842 |
| 8.57 | 0.423 | 0.143 | 0.099 | 1.853 |

Hop 36 takes the ion from the site of atom 43 in cell [0 1 0] to that of atom 35. At the highest image its neighbours are H at 1.36, Si at 1.53, H at 2.38, H at 2.38, H at 2.58, H at 2.59 Å. The tries that converged had saddles at 2.036 and 2.040 eV.

| Path (Å) | x | y | z | Energy (eV) |
| --- | --- | --- | --- | --- |
| 0.00 | 0.827 | 1.041 | 0.870 | 1.854 |
| 0.70 | 0.826 | 1.040 | 0.870 | 1.850 |
| 1.40 | 0.826 | 1.040 | 0.870 | 1.887 |
| 2.12 | 0.791 | 1.004 | 0.870 | 2.036 |
| 3.00 | 0.759 | 0.966 | 0.858 | 0.179 |
| 3.90 | 0.678 | 0.868 | 0.844 | 0.079 |
| 4.80 | 0.561 | 0.761 | 0.840 | 0.049 |
| 5.70 | 0.464 | 0.685 | 0.842 | 0.034 |
| 6.60 | 0.375 | 0.616 | 0.843 | 0.048 |

Hop 37 takes the ion from the site of atom 43 in cell [−1 0 0] to that of atom 27. At the highest image its neighbours are H at 1.35, Si at 1.53, H at 2.37, H at 2.37, H at 2.60, H at 2.61 Å.

| Path (Å) | x | y | z | Energy (eV) |
| --- | --- | --- | --- | --- |
| 0.00 | -0.172 | 0.043 | 0.870 | 1.852 |
| 0.51 | -0.170 | 0.045 | 0.870 | 1.846 |
| 1.03 | -0.172 | 0.044 | 0.870 | 1.863 |
| 1.55 | -0.167 | 0.048 | 0.871 | 1.917 |
| 2.07 | -0.130 | 0.082 | 0.870 | 2.049 |
| 3.14 | -0.086 | 0.118 | 0.854 | 0.142 |
| 4.22 | 0.045 | 0.239 | 0.845 | 0.076 |
| 5.30 | 0.161 | 0.349 | 0.850 | 0.051 |
| 6.37 | 0.270 | 0.472 | 0.849 | 0.046 |

Hop 38 takes the ion from the site of atom 43 in cell [0 0 0] to that of atom 33. At the highest image its neighbours are H at 1.36, Si at 1.53, H at 2.47, H at 2.47, H at 2.47, H at 2.47 Å. The tries that converged had saddles at 1.965 and 1.960 eV.

| Path (Å) | x | y | z | Energy (eV) |
| --- | --- | --- | --- | --- |
| 0.00 | 0.828 | 0.042 | 0.870 | 1.834 |
| 1.55 | 0.827 | 0.043 | 0.869 | 1.960 |
| 2.12 | 0.824 | 0.040 | 0.860 | 0.385 |
| 2.69 | 0.825 | 0.027 | 0.855 | 0.086 |
| 3.28 | 0.802 | 0.045 | 0.846 | 0.044 |
| 3.88 | 0.778 | 0.093 | 0.835 | 0.029 |
| 4.47 | 0.769 | 0.119 | 0.823 | 0.025 |
| 5.07 | 0.751 | 0.142 | 0.811 | 0.028 |
| 5.67 | 0.737 | 0.144 | 0.804 | 0.047 |

Hop 39 takes the ion from the site of atom 44 in cell [0 0 0] to that of atom 30. At the highest image its neighbours are H at 1.35, Si at 1.53, H at 2.38, H at 2.39, H at 2.58, H at 2.59 Å. The tries that converged had saddles at 2.038 and 2.041 eV.

| Path (Å) | x | y | z | Energy (eV) |
| --- | --- | --- | --- | --- |
| 0.00 | 0.437 | 0.657 | 0.133 | 1.853 |
| 0.68 | 0.438 | 0.656 | 0.133 | 1.852 |
| 1.36 | 0.439 | 0.655 | 0.132 | 1.894 |
| 2.05 | 0.473 | 0.621 | 0.133 | 2.038 |
| 2.97 | 0.500 | 0.595 | 0.146 | 0.157 |
| 3.90 | 0.579 | 0.484 | 0.158 | 0.074 |
| 4.84 | 0.675 | 0.375 | 0.158 | 0.050 |
| 5.78 | 0.798 | 0.288 | 0.149 | 0.031 |
| 6.72 | 0.894 | 0.188 | 0.149 | 0.037 |
